# Powder patterns and thermal motion: Cs16ScGaFeCoH28, polymorph S29

DFT here is VASP in r²SCAN+rVV10.

The nominal charges in Cs16ScGaFeCoH28 are Cs +1, Sc +3, Ga +3, Fe +3, Co +3 and H -1.

Conventional cell of polymorph S29 at 300 K, from DFT's static cell and the learned potential's expansion by zero-point and thermal motion together
| Space group | a (Å) | b | c | α (°) | β | γ |
| --- | --- | --- | --- | --- | --- | --- |
| P1 | 8.352 | 12.501 | 13.195 | 113.8 | 97.6 | 105.4 |

Its highest X-ray peaks from 2θ = 3.1° to 70°, simulated for a wavelength of 1.5406 Å and lines 0.12° wide, each given by the reflection that adds the most at its top, and how far the learned potential's own cell would shift that
| h k l | d (Å) | 2θ (°) | Peak's height (highest = 100) | Shift in 2θ (°) |
| --- | --- | --- | --- | --- |
| 2 −2 1 | 3.719 | 23.91 | 30 | 0.04 |
| −2 2 1 | 3.589 | 24.79 | 32 | −0.03 |
| 2 0 1 | 3.407 | 26.14 | 31 | 0.07 |
| 1 −3 3 | 3.369 | 26.43 | 34 | 0.03 |
| 1 3 −2 | 3.263 | 27.31 | 100 | 0.02 |
| 1 1 −4 | 3.183 | 28.01 | 29 | −0.06 |

Mean square displacements in S29 at 300 K, in the learned potential (Å²)
| H | Sc | Fe | Co | Ga | Cs |
| --- | --- | --- | --- | --- | --- |
| 0.0644 | 0.0251 | 0.0223 | 0.0240 | 0.0330 | 0.0401 |

Limits and warnings
Texture, absorption, anomalous scattering and diffuse scattering are left out.
The neutron pattern is the nuclei's alone, with no magnetic lines.
In S29 49% of the rms force at 300 K isn't harmonic, so its values at that temperature and above are rough.
For Ga in S29 46% of the rms force isn't harmonic at 100 K, so that element's motion is rough from there.
No separate long-range electric term is added to the phonons, so the splitting of longitudinal from transverse optical modes is missing at Γ and rough near it.
Ordinary hydrogen gives neutrons a large incoherent background, and the deuteride's strengths would differ.
Fluorescence from Co and Fe would raise the background at this wavelength (copper Kα₁).
